# Self-consistent phonons for S2: LiAgH2O2

Its self-consistent runs, the preliminary ones and those for corrections included. Energies and band edges depend on the cutoff and k-points, and different programs and functionals share no zero. A gap that is reported also takes in k-points off these meshes
| Program | Functional | Cutoff (eV) | Cell | Å³/atom | k-points | Energy (eV) | Band edges on its mesh (eV) | Pressure (GPa) | Largest force (eV/Å) |
| --- | --- | --- | --- | --- | --- | --- | --- | --- | --- |
| Our DFT code | r2scan+rvv10 | 500 | Li4Ag4O8H8 | 9.223 | 18 | −35909.15828 | 6.1913 8.2021 | −0.217 | 0.0415 |
| Our DFT code | r2scan+rvv10 | 500 | Li4Ag4O8H8 | 9.197 | 18 | −35909.16143 | 6.2379 8.2318 | −0.001 | 0.0038 |
| Our DFT code | r2scan+rvv10 | 500 | Li4Ag4O8H8 | 9.197 | 63 | −35909.16136 | 6.2379 8.2318 | −0.001 | 0.0037 |
| Our DFT code | r2scan+rvv10 | 500 | Li4Ag4O8H8 | 9.197 | 24 | −35909.16154 | 6.2157 8.3714 | −0.003 | 0.0036 |
| Our DFT code | r2scan+rvv10 | 500 | Li8Ag8O16H16 | 9.586 | 12 | −71811.77128 | 5.6533 7.5869 | −0.009 | 14.0450 |
| Our DFT code | r2scan+rvv10 | 500 | Li8Ag8O16H16 | 9.586 | 12 | −71812.86394 | 5.7406 7.7328 | 0.500 | 11.6544 |
| Our DFT code | r2scan+rvv10 | 500 | Li8Ag8O16H16 | 9.586 | 12 | −71812.03125 | 5.6025 7.5509 | −2.754 | 10.7156 |
| Our DFT code | r2scan+rvv10 | 500 | Li8Ag8O16H16 | 9.586 | 12 | −71810.22653 | 5.7646 7.9115 | 3.348 | 36.0489 |
| Our DFT code | r2scan+rvv10 | 500 | Li8Ag8O16H16 | 9.586 | 12 | −71812.15006 | 5.5183 7.4136 | −1.101 | 9.7324 |
| Our DFT code | r2scan+rvv10 | 500 | Li8Ag8O16H16 | 9.586 | 12 | −71813.80839 | 5.5306 7.5057 | 0.862 | 7.8624 |
| Our DFT code | r2scan+rvv10 | 500 | Li8Ag8O16H16 | 9.586 | 12 | −71809.10330 | 5.6286 7.6560 | 2.221 | 35.0311 |
| Our DFT code | r2scan+rvv10 | 500 | Li8Ag8O16H16 | 9.586 | 12 | −71814.20753 | 5.6381 7.6127 | −1.570 | 4.0495 |
| Our DFT code | r2scan+rvv10 | 500 | Li8Ag8O16H16 | 9.586 | 12 | −71813.73709 | 5.7407 7.7463 | 0.117 | 6.4759 |
| Our DFT code | r2scan+rvv10 | 500 | Li8Ag8O16H16 | 9.586 | 12 | −71814.23938 | 5.7061 7.7454 | −1.384 | 10.5765 |
| Our DFT code | r2scan+rvv10 | 500 | Li8Ag8O16H16 | 9.586 | 12 | −71813.31430 | 5.6150 7.6297 | −0.886 | 12.6067 |
| Our DFT code | r2scan+rvv10 | 500 | Li8Ag8O16H16 | 9.586 | 12 | −71811.85730 | 5.6208 7.5360 | −1.876 | 7.6354 |
| Our DFT code | r2scan+rvv10 | 500 | Li8Ag8O16H16 | 9.586 | 12 | −71812.65155 | 5.5922 7.5797 | −3.495 | 7.7195 |
| Our DFT code | r2scan+rvv10 | 500 | Li8Ag8O16H16 | 9.586 | 12 | −71812.31464 | 5.5178 7.3518 | −1.234 | 12.0929 |
